# More states and competing phases in DFT: RbMgAuBr4

DFT here is VASP in r²SCAN+rVV10.

S9, as DFT relaxed it:
P21; a 12.937, b 6.783, c 19.731, α 90.0, β 105.1, γ 90.0
Rb 2a 0.190 0.595 0.205
Rb 2a 0.820 0.157 0.287
Rb 2a 0.809 0.303 0.049
Rb 2a 0.200 0.815 0.461
Mg 2a 0.453 0.214 0.154
Mg 2a 0.544 0.716 0.347
Mg 2a 0.545 0.699 0.098
Mg 2a 0.446 0.193 0.403
Au 2a 0.861 0.805 0.415
Au 2a 0.129 0.161 0.053
Au 2a 0.128 0.210 0.304
Au 2a 0.869 0.719 0.201
Br 2a 0.267 0.070 0.157
Br 2a 0.734 0.546 0.364
Br 2a 0.739 0.830 0.095
Br 2a 0.252 0.314 0.413
Br 2a 0.006 0.136 0.192
Br 2a 0.001 0.628 0.306
Br 2a 0.973 0.090 0.454
Br 2a 0.008 0.707 0.054
Br 2a 0.446 0.390 0.283
Br 2a 0.554 0.888 0.219
Br 2a 0.535 0.524 0.467
Br 2a 0.453 0.023 0.033
Br 2a 0.636 0.379 0.159
Br 2a 0.355 0.873 0.339
Br 2a 0.360 0.536 0.090
Br 2a 0.631 0.041 0.406
Rb has 7 to 9 Br at 3.34–3.92 Å; Mg has 6 Br at 2.59–2.85 Å; Au has 2 Br at 2.40–2.44 Å.

The relaxation of S9 on the coarser k-mesh, printed by the script:
step    energy/eV  volume/Å³  force/(eV/Å)  pressure/GPa  cycles
   1  -1046.25472    1655.54         0.223         0.527      11
   2  -1046.25099   1688.865        0.2183         0.127      18
   3  -1046.30488   1671.483        0.0247         -0.03      34

VASP's OSZICAR for S9, on the final 4×2×2 k-mesh:
       N       E                     dE             d eps       ncg     rms          rms(c)
DAV:   1    -0.104642256518E+04   -0.10464E+04   -0.10326E+01 10530   0.203E+01    0.160E+01
DAV:   2    -0.104647586401E+04   -0.53299E-01   -0.24065E+00 11715   0.413E+00    0.132E+01
DAV:   3    -0.104633455992E+04    0.14130E+00   -0.33552E-01 13785   0.333E+00    0.303E+00
DAV:   4    -0.104634140065E+04   -0.68407E-02   -0.33356E-01 12345   0.143E+00    0.102E+00
DAV:   5    -0.104633197386E+04    0.94268E-02   -0.55183E-02 13980   0.950E-01    0.186E+00
DAV:   6    -0.104632558717E+04    0.63867E-02   -0.12846E-02 12960   0.545E-01    0.758E-01
DAV:   7    -0.104632599890E+04   -0.41173E-03   -0.86644E-03 13560   0.270E-01    0.106E+00
DAV:   8    -0.104632571167E+04    0.28723E-03   -0.12453E-03 12690   0.142E-01    0.826E-01
DAV:   9    -0.104632552534E+04    0.18634E-03   -0.56107E-04 11970   0.106E-01    0.113E-01
DAV:  10    -0.104632554181E+04   -0.16472E-04   -0.48846E-04 12975   0.803E-02    0.945E-02
DAV:  11    -0.104632553879E+04    0.30137E-05   -0.33744E-05  6300   0.280E-02
   1 F= -.10463255E+04 E0= -.10463255E+04  d E =-.326243E-45

S11, as DFT relaxed it:
P1; a 6.769, b 9.824, c 13.092, α 83.9, β 78.6, γ 89.6
Rb 0.842 0.522 0.715
Rb 0.172 0.469 0.287
Rb 0.003 0.988 0.307
Rb 0.617 0.984 0.694
Mg 0.188 0.672 0.935
Mg 0.646 0.301 0.037
Mg 0.665 0.797 0.044
Mg 0.193 0.163 0.951
Au 0.531 0.168 0.357
Au 0.640 0.347 0.506
Au 0.253 0.303 0.644
Au 0.649 0.732 0.357
Br 0.379 0.663 0.750
Br 0.706 0.350 0.231
Br 0.429 0.794 0.234
Br 0.114 0.111 0.767
Br 0.896 0.689 0.467
Br 0.353 0.504 0.515
Br 0.941 0.212 0.500
Br 0.370 0.984 0.481
Br 0.008 0.404 0.944
Br 0.481 0.555 0.029
Br 0.829 0.057 0.057
Br 0.364 0.910 0.961
Br 0.960 0.688 0.122
Br 0.552 0.261 0.857
Br 0.883 0.787 0.860
Br 0.291 0.202 0.130
Rb has 6 to 9 Br at 3.29–4.02 Å; Mg has 6 Br at 2.52–2.89 Å; Au has 2 Br at 2.41–2.47 Å.

The relaxation of S11 on the coarser k-mesh, printed by the script:
step   energy/eV  volume/Å³  force/(eV/Å)  pressure/GPa  cycles
   1  -523.14512    841.577        0.3933         0.525      14
   2  -523.14221    858.515        0.3912         0.097      26
   3  -523.17922    848.444        0.0136         0.025      27

VASP's OSZICAR for S11, on the final 4×3×2 k-mesh:
       N       E                     dE             d eps       ncg     rms          rms(c)
DAV:   1    -0.523222387549E+03   -0.52322E+03   -0.59630E+00  5832   0.204E+01    0.265E+01
DAV:   2    -0.523244358101E+03   -0.21971E-01   -0.95962E-01  7432   0.496E+00    0.224E+01
DAV:   3    -0.523232253076E+03    0.12105E-01   -0.58879E-01  7696   0.635E+00    0.361E+01
DAV:   4    -0.523195656940E+03    0.36596E-01   -0.31435E-01  6864   0.358E+00    0.776E+00
DAV:   5    -0.523202900166E+03   -0.72432E-02   -0.12677E-01  8472   0.124E+00    0.609E+00
DAV:   6    -0.523202580767E+03    0.31940E-03   -0.10709E-02  7920   0.689E-01    0.238E+00
DAV:   7    -0.523202236234E+03    0.34453E-03   -0.53891E-03  8384   0.268E-01    0.242E+00
DAV:   8    -0.523202075271E+03    0.16096E-03   -0.11393E-03  7352   0.175E-01    0.409E+00
DAV:   9    -0.523201720026E+03    0.35525E-03   -0.50061E-04  7960   0.173E-01    0.347E+00
DAV:  10    -0.523201419852E+03    0.30017E-03   -0.72684E-04  7888   0.125E-01    0.151E+00
DAV:  11    -0.523201448547E+03   -0.28695E-04   -0.89127E-04  4688   0.571E-02    0.864E-02
DAV:  12    -0.523201460246E+03   -0.11700E-04   -0.36128E-05  3456   0.395E-02    0.157E-01
DAV:  13    -0.523201466120E+03   -0.58736E-05   -0.26476E-05  3656   0.696E-02
   1 F= -.52320147E+03 E0= -.52320147E+03  d E =-.263409E-30

S12, as DFT relaxed it:
P1; a 6.813, b 9.740, c 25.364, α 90.2, β 94.4, γ 90.1
Rb 0.958 0.979 0.662
Rb 0.264 0.512 0.851
Rb 0.121 0.988 0.839
Rb 0.826 0.469 0.649
Rb 0.802 0.602 0.160
Rb 0.350 0.871 0.338
Rb 0.183 0.390 0.348
Rb 0.630 0.082 0.152
Mg 0.344 0.748 0.522
Mg 0.696 0.727 0.977
Mg 0.711 0.227 0.974
Mg 0.360 0.247 0.523
Mg 0.201 0.374 0.024
Mg 0.823 0.097 0.477
Mg 0.845 0.597 0.474
Mg 0.222 0.877 0.023
Au 0.654 0.827 0.815
Au 0.311 0.718 0.683
Au 0.379 0.405 0.690
Au 0.763 0.235 0.814
Au 0.696 0.118 0.320
Au 0.156 0.353 0.180
Au 0.263 0.783 0.181
Au 0.799 0.691 0.317
Br 0.539 0.782 0.617
Br 0.808 0.667 0.880
Br 0.523 0.193 0.879
Br 0.584 0.510 0.760
Br 0.210 0.276 0.618
Br 0.029 0.258 0.756
Br 0.517 0.985 0.750
Br 0.052 0.703 0.744
Br 0.167 0.003 0.524
Br 0.523 0.472 0.980
Br 0.885 0.968 0.972
Br 0.530 0.501 0.522
Br 0.018 0.326 0.932
Br 0.686 0.151 0.569
Br 0.031 0.663 0.565
Br 0.359 0.810 0.933
Br 0.399 0.406 0.117
Br 0.971 0.063 0.384
Br 0.688 0.520 0.377
Br 0.119 0.954 0.120
Br 0.393 0.617 0.244
Br 0.897 0.857 0.254
Br 0.398 0.157 0.264
Br 0.887 0.318 0.235
Br 0.032 0.635 0.029
Br 0.651 0.838 0.470
Br 0.015 0.342 0.480
Br 0.392 0.130 0.018
Br 0.155 0.687 0.430
Br 0.558 0.790 0.068
Br 0.892 0.276 0.067
Br 0.491 0.191 0.433
Rb has 6 to 9 Br at 3.26–3.99 Å; Mg has 6 Br at 2.59–2.80 Å; Au has 2 Br at 2.40–2.45 Å.

The relaxation of S12 on the coarser k-mesh, printed by the script:
step    energy/eV  volume/Å³  force/(eV/Å)  pressure/GPa  cycles
   1  -1046.22397    1667.94        0.2262         0.518      12
   2  -1046.21379   1701.515         0.224         0.129      31
   3  -1046.28271   1677.633        0.0794         0.052      31
   4  -1046.28183    1678.03        0.0824        -0.002      23
   5  -1046.28754   1678.006        0.0153        -0.009      38

VASP's OSZICAR for S12, on the final 4×3×1 k-mesh:
       N       E                     dE             d eps       ncg     rms          rms(c)
DAV:   1    -0.104642835434E+04   -0.10464E+04   -0.10577E+01  6345   0.213E+01    0.170E+01
DAV:   2    -0.104648491238E+04   -0.56558E-01   -0.26608E+00  6720   0.434E+00    0.145E+01
DAV:   3    -0.104632989007E+04    0.15502E+00   -0.34386E-01  8175   0.341E+00    0.265E+00
DAV:   4    -0.104632687514E+04    0.30149E-02   -0.36108E-01  7170   0.163E+00    0.118E+00
DAV:   5    -0.104631825567E+04    0.86195E-02   -0.68663E-02  8025   0.986E-01    0.176E+00
DAV:   6    -0.104631217126E+04    0.60844E-02   -0.14039E-02  7380   0.492E-01    0.536E-01
DAV:   7    -0.104631238644E+04   -0.21518E-03   -0.80818E-03  8175   0.274E-01    0.762E-01
DAV:   8    -0.104631182055E+04    0.56589E-03   -0.13347E-03  7110   0.156E-01    0.360E-01
DAV:   9    -0.104631166371E+04    0.15683E-03   -0.64438E-04  7260   0.106E-01    0.558E-02
DAV:  10    -0.104631171238E+04   -0.48666E-04   -0.48562E-04  7050   0.605E-02    0.922E-02
DAV:  11    -0.104631171781E+04   -0.54344E-05   -0.36015E-05  4080   0.343E-02
   1 F= -.10463117E+04 E0= -.10463117E+04  d E =-.324854E-11

S13, as DFT relaxed it:
P1; a 9.829, b 13.002, c 13.544, α 90.6, β 90.1, γ 104.7
Rb 0.383 0.688 0.031
Rb 0.559 0.281 0.284
Rb 0.064 0.292 0.404
Rb 0.409 0.698 0.576
Rb 0.573 0.320 0.831
Rb 0.090 0.292 0.897
Rb 0.942 0.698 0.671
Rb 0.903 0.686 0.163
Mg 0.290 0.941 0.353
Mg 0.676 0.030 0.105
Mg 0.175 0.039 0.094
Mg 0.790 0.941 0.344
Mg 0.292 0.942 0.850
Mg 0.678 0.041 0.606
Mg 0.185 0.046 0.592
Mg 0.796 0.946 0.845
Au 0.163 0.625 0.396
Au 0.872 0.363 0.068
Au 0.749 0.480 0.461
Au 0.594 0.617 0.365
Au 0.377 0.370 0.104
Au 0.826 0.353 0.641
Au 0.592 0.627 0.850
Au 0.389 0.371 0.612
Br 0.259 0.750 0.266
Br 0.662 0.221 0.043
Br 0.173 0.235 0.161
Br 0.804 0.753 0.414
Br 0.384 0.479 0.329
Br 0.591 0.499 0.062
Br 0.870 0.457 0.309
Br 0.084 0.504 0.075
Br 0.549 0.937 0.440
Br 0.415 0.030 0.189
Br 0.918 0.040 0.009
Br 0.049 0.952 0.259
Br 0.308 0.131 0.431
Br 0.662 0.845 0.183
Br 0.158 0.857 0.013
Br 0.799 0.124 0.264
Br 0.269 0.757 0.785
Br 0.700 0.225 0.517
Br 0.170 0.243 0.649
Br 0.809 0.749 0.905
Br 0.367 0.504 0.815
Br 0.607 0.511 0.604
Br 0.915 0.459 0.788
Br 0.098 0.520 0.544
Br 0.553 0.939 0.940
Br 0.426 0.055 0.690
Br 0.920 0.035 0.508
Br 0.057 0.964 0.758
Br 0.310 0.128 0.937
Br 0.679 0.858 0.683
Br 0.173 0.860 0.516
Br 0.799 0.131 0.770
Rb has 6 to 9 Br at 3.26–3.94 Å; Mg has 6 Br at 2.50–2.84 Å; Au has 2 Br at 2.40–2.47 Å.

The relaxation of S13 on the coarser k-mesh, printed by the script:
step    energy/eV  volume/Å³  force/(eV/Å)  pressure/GPa  cycles
   1  -1046.28806   1661.011         0.255         0.516      12
   2  -1046.28227    1694.44        0.2572         0.133      26
   3  -1046.34325   1674.136        0.0192         0.016      23

VASP's OSZICAR for S13, on the final 3×2×2 k-mesh:
       N       E                     dE             d eps       ncg     rms          rms(c)
DAV:   1    -0.104642723778E+04   -0.10464E+04   -0.10512E+01  6825   0.196E+01    0.167E+01
DAV:   2    -0.104649203509E+04   -0.64797E-01   -0.22697E+00  7875   0.465E+00    0.136E+01
DAV:   3    -0.104636230160E+04    0.12973E+00   -0.34667E-01  9045   0.346E+00    0.322E+00
DAV:   4    -0.104637808158E+04   -0.15780E-01   -0.29530E-01  7965   0.127E+00    0.110E+00
DAV:   5    -0.104637034855E+04    0.77330E-02   -0.51634E-02  9405   0.104E+00    0.221E+00
DAV:   6    -0.104636880434E+04    0.15442E-02   -0.80765E-03  9180   0.504E-01    0.133E+00
DAV:   7    -0.104636686646E+04    0.19379E-02   -0.38513E-03  9105   0.348E-01    0.230E-01
DAV:   8    -0.104636666178E+04    0.20467E-03   -0.22700E-03  8655   0.227E-01    0.909E-02
DAV:   9    -0.104636651696E+04    0.14483E-03   -0.61580E-04  9090   0.102E-01    0.144E-01
DAV:  10    -0.104636649131E+04    0.25652E-04   -0.11384E-04  6855   0.434E-02    0.789E-02
DAV:  11    -0.104636648759E+04    0.37117E-05   -0.75001E-05  5100   0.373E-02
   1 F= -.10463665E+04 E0= -.10463665E+04  d E =-.451592E-42

S14, as DFT relaxed it:
P21; a 14.139, b 6.768, c 18.031, α 90.0, β 105.2, γ 90.0
Rb 2a 0.310 0.160 0.110
Rb 2a 0.200 0.657 0.410
Rb 2a 0.416 0.924 0.630
Rb 2a 0.954 0.834 0.146
Mg 2a 0.376 0.761 0.930
Mg 2a 0.120 0.255 0.571
Mg 2a 0.362 0.241 0.826
Mg 2a 0.881 0.237 0.321
Au 2a 0.385 0.019 0.389
Au 2a 0.115 0.685 0.999
Au 2a 0.377 0.807 0.248
Au 2a 0.851 0.797 0.737
Br 2a 0.291 0.640 0.039
Br 2a 0.228 0.133 0.488
Br 2a 0.450 0.387 0.724
Br 2a 0.327 0.311 0.308
Br 2a 0.200 0.779 0.215
Br 2a 0.449 0.729 0.464
Br 2a 0.514 0.933 0.056
Br 2a 0.994 0.429 0.442
Br 2a 0.225 0.072 0.703
Br 2a 0.986 0.916 0.342
Br 2a 0.530 0.420 0.163
Br 2a 0.773 0.084 0.400
Br 2a 0.974 0.349 0.216
Br 2a 0.938 0.689 0.958
Br 2a 0.748 0.068 0.185
Br 2a 0.268 0.080 0.916
Rb has 8 or 9 Br at 3.39–3.99 Å; Mg has 6 Br at 2.55–2.91 Å; Au has 2 Br at 2.41–2.46 Å.

The relaxation of S14 on the coarser k-mesh, printed by the script:
step    energy/eV  volume/Å³  force/(eV/Å)  pressure/GPa  cycles
   1  -1046.29348   1650.233        0.2576          0.54      12
   2  -1046.28949    1683.45        0.2544         0.152      18
   3  -1046.35139   1665.253        0.0186         0.015      25

VASP's OSZICAR for S14, on the final 4×2×2 k-mesh:
       N       E                     dE             d eps       ncg     rms          rms(c)
DAV:   1    -0.104644466591E+04   -0.10464E+04   -0.10549E+01 10185   0.182E+01    0.165E+01
DAV:   2    -0.104649853220E+04   -0.53866E-01   -0.17634E+00 11880   0.429E+00    0.133E+01
DAV:   3    -0.104640943872E+04    0.89093E-01   -0.32491E-01 13350   0.306E+00    0.543E+00
DAV:   4    -0.104642579884E+04   -0.16360E-01   -0.23062E-01 11790   0.116E+00    0.213E+00
DAV:   5    -0.104641986892E+04    0.59299E-02   -0.47175E-02 14145   0.987E-01    0.259E+00
DAV:   6    -0.104641996025E+04   -0.91332E-04   -0.87190E-03 13890   0.541E-01    0.153E+00
DAV:   7    -0.104641881085E+04    0.11494E-02   -0.35444E-03 13815   0.400E-01    0.506E-01
DAV:   8    -0.104641843145E+04    0.37940E-03   -0.20024E-03 12525   0.278E-01    0.360E-01
DAV:   9    -0.104641834121E+04    0.90241E-04   -0.85701E-04 13965   0.118E-01    0.287E-01
DAV:  10    -0.104641832290E+04    0.18309E-04   -0.57709E-05  7590   0.657E-02    0.232E-01
DAV:  11    -0.104641829906E+04    0.23843E-04   -0.54491E-05  7200   0.628E-02    0.349E-02
DAV:  12    -0.104641830371E+04   -0.46513E-05   -0.21008E-05  5220   0.303E-02
   1 F= -.10464183E+04 E0= -.10464183E+04  d E =-.421826E-23

S15, as DFT relaxed it:
P1; a 6.780, b 14.112, c 18.294, α 73.0, β 90.0, γ 88.5
Rb 0.170 0.578 0.761
Rb 0.693 0.673 0.012
Rb 0.866 0.433 0.274
Rb 0.364 0.300 0.007
Rb 0.048 0.062 0.232
Rb 0.638 0.192 0.522
Rb 0.830 0.925 0.778
Rb 0.307 0.797 0.497
Mg 0.733 0.491 0.565
Mg 0.244 0.751 0.208
Mg 0.213 0.502 0.459
Mg 0.703 0.241 0.815
Mg 0.718 0.993 0.064
Mg 0.226 0.256 0.711
Mg 0.208 0.995 0.959
Mg 0.711 0.744 0.315
Au 0.367 0.517 0.122
Au 0.816 0.730 0.642
Au 0.726 0.504 0.867
Au 0.269 0.233 0.387
Au 0.150 0.093 0.526
Au 0.471 0.242 0.250
Au 0.737 0.905 0.504
Au 0.226 0.732 0.906
Br 0.565 0.608 0.639
Br 0.095 0.628 0.136
Br 0.357 0.407 0.363
Br 0.840 0.333 0.915
Br 0.629 0.677 0.822
Br 0.130 0.561 0.950
Br 0.661 0.427 0.100
Br 0.164 0.301 0.178
Br 0.894 0.368 0.697
Br 0.405 0.867 0.075
Br 0.903 0.855 0.190
Br 0.531 0.105 0.936
Br 0.889 0.893 0.976
Br 0.382 0.352 0.797
Br 0.045 0.097 0.040
Br 0.569 0.643 0.231
Br 0.572 0.092 0.147
Br 0.048 0.132 0.640
Br 0.334 0.901 0.856
Br 0.874 0.860 0.395
Br 0.240 0.049 0.411
Br 0.757 0.186 0.335
Br 0.566 0.953 0.604
Br 0.099 0.823 0.660
Br 0.391 0.853 0.294
Br 0.404 0.378 0.581
Br 0.035 0.134 0.830
Br 0.051 0.637 0.337
Br 0.901 0.392 0.478
Br 0.547 0.610 0.440
Br 0.054 0.592 0.550
Br 0.545 0.146 0.726
Rb has 6 to 9 Br at 3.28–4.00 Å; Mg has 6 Br at 2.53–2.82 Å; Au has 2 Br at 2.41–2.52 Å.

The relaxation of S15 on the coarser k-mesh, printed by the script:
step    energy/eV  volume/Å³  force/(eV/Å)  pressure/GPa  cycles
   1  -1046.28293    1660.43        0.4041         0.538      13
   2  -1046.27512   1693.854        0.3824         0.157       5
   3  -1046.35016   1673.442         0.047         0.005      28
   4  -1046.35159   1673.551        0.0204          0.03      37

VASP's OSZICAR for S15, on the final 4×2×2 k-mesh:
       N       E                     dE             d eps       ncg     rms          rms(c)
DAV:   1    -0.104658665146E+04   -0.10466E+04   -0.11985E+01 10980   0.264E+01    0.323E+01
DAV:   2    -0.104659965010E+04   -0.12999E-01   -0.29456E+00 11676   0.663E+00    0.279E+01
DAV:   3    -0.104639080464E+04    0.20885E+00   -0.85964E-01 13620   0.746E+00    0.105E+01
DAV:   4    -0.104641880667E+04   -0.28002E-01   -0.55779E-01 11592   0.323E+00    0.176E+00
DAV:   5    -0.104640595685E+04    0.12850E-01   -0.12396E-01 13824   0.139E+00    0.212E+00
DAV:   6    -0.104640674829E+04   -0.79143E-03   -0.26263E-02 14220   0.882E-01    0.217E+00
DAV:   7    -0.104640736038E+04   -0.61209E-03   -0.96672E-03 14280   0.436E-01    0.240E+00
DAV:   8    -0.104640280064E+04    0.45597E-02   -0.55390E-03 11544   0.353E-01    0.134E+00
DAV:   9    -0.104640237677E+04    0.42387E-03   -0.36551E-03 12936   0.283E-01    0.857E-01
DAV:  10    -0.104640225995E+04    0.11682E-03   -0.71555E-04 13776   0.104E-01    0.546E-01
DAV:  11    -0.104640218203E+04    0.77919E-04   -0.11587E-04  9540   0.580E-02    0.289E-01
DAV:  12    -0.104640217631E+04    0.57274E-05   -0.87682E-05  8148   0.376E-02
   1 F= -.10464022E+04 E0= -.10464022E+04  d E =-.410855E-28

S16, as DFT relaxed it:
P1; a 6.790, b 14.079, c 18.107, α 74.0, β 88.9, γ 89.3
Rb 0.128 0.439 0.247
Rb 0.628 0.313 0.973
Rb 0.886 0.557 0.721
Rb 0.385 0.707 0.985
Rb 0.140 0.934 0.766
Rb 0.636 0.826 0.465
Rb 0.780 0.086 0.227
Rb 0.337 0.176 0.501
Mg 0.754 0.507 0.430
Mg 0.242 0.244 0.789
Mg 0.229 0.495 0.534
Mg 0.743 0.764 0.181
Mg 0.739 0.002 0.930
Mg 0.259 0.752 0.287
Mg 0.218 0.003 0.038
Mg 0.718 0.255 0.684
Au 0.180 0.417 0.976
Au 0.722 0.246 0.371
Au 0.840 0.595 0.999
Au 0.280 0.755 0.604
Au 0.214 0.016 0.347
Au 0.473 0.745 0.749
Au 0.776 0.986 0.628
Au 0.116 0.244 0.116
Br 0.631 0.419 0.325
Br 0.059 0.361 0.869
Br 0.367 0.581 0.636
Br 0.947 0.649 0.107
Br 0.357 0.465 0.075
Br 0.827 0.335 0.141
Br 0.685 0.561 0.890
Br 0.177 0.681 0.823
Br 0.931 0.645 0.306
Br 0.406 0.119 0.913
Br 0.053 0.360 0.663
Br 0.558 0.891 0.058
Br 0.891 0.103 0.019
Br 0.432 0.654 0.200
Br 0.067 0.896 0.958
Br 0.553 0.356 0.769
Br 0.621 0.900 0.843
Br 0.123 0.843 0.391
Br 0.373 0.121 0.114
Br 0.860 0.159 0.587
Br 0.238 0.933 0.569
Br 0.763 0.806 0.665
Br 0.779 0.070 0.419
Br 0.291 0.189 0.305
Br 0.912 0.138 0.804
Br 0.426 0.618 0.417
Br 0.062 0.880 0.173
Br 0.558 0.383 0.548
Br 0.907 0.604 0.521
Br 0.403 0.147 0.699
Br 0.074 0.397 0.447
Br 0.573 0.861 0.271
Rb has 7 to 9 Br at 3.34–4.00 Å; Mg has 6 Br at 2.54–2.85 Å; Au has 2 Br at 2.41–2.47 Å.

The relaxation of S16 on the coarser k-mesh, printed by the script:
step    energy/eV  volume/Å³  force/(eV/Å)  pressure/GPa  cycles
   1  -1046.25798   1650.251        0.2543         0.543      11
   2  -1046.25103   1683.468        0.2492         0.149      19
   3  -1046.32071   1664.716        0.0433         0.019       5
   4  -1046.32228    1663.89        0.0189         0.013      22

VASP's OSZICAR for S16, on the final 4×2×2 k-mesh:
       N       E                     dE             d eps       ncg     rms          rms(c)
DAV:   1    -0.104661137795E+04   -0.10466E+04   -0.11809E+01 10884   0.271E+01    0.291E+01
DAV:   2    -0.104660041680E+04    0.10961E-01   -0.30036E+00 11448   0.656E+00    0.231E+01
DAV:   3    -0.104637041304E+04    0.23000E+00   -0.84467E-01 13428   0.812E+00    0.777E+00
DAV:   4    -0.104640109173E+04   -0.30679E-01   -0.60399E-01 11676   0.327E+00    0.194E+00
DAV:   5    -0.104638510107E+04    0.15991E-01   -0.14391E-01 14136   0.155E+00    0.220E+00
DAV:   6    -0.104638792688E+04   -0.28258E-02   -0.32706E-02 13956   0.978E-01    0.265E+00
DAV:   7    -0.104638570321E+04    0.22237E-02   -0.95848E-03 14100   0.489E-01    0.173E+00
DAV:   8    -0.104638173786E+04    0.39653E-02   -0.50893E-03 11736   0.429E-01    0.604E-01
DAV:   9    -0.104638195861E+04   -0.22074E-03   -0.35585E-03 12360   0.154E-01    0.352E-01
DAV:  10    -0.104638175413E+04    0.20448E-03   -0.87122E-04 12948   0.136E-01    0.849E-02
DAV:  11    -0.104638177080E+04   -0.16668E-04   -0.20791E-04 11688   0.454E-02    0.191E-01
DAV:  12    -0.104638178196E+04   -0.11160E-04   -0.22425E-05  5424   0.286E-02
   1 F= -.10463818E+04 E0= -.10463818E+04  d E =-.444827E-52

S17, as DFT relaxed it:
P-1; a 6.888, b 9.803, c 12.824, α 104.7, β 91.5, γ 90.8
Rb 2i 0.651 0.324 0.302
Rb 2i 0.143 0.186 0.704
Mg 2i 0.260 0.444 0.052
Mg 2i 0.762 0.057 0.952
Au 2i 0.693 0.088 0.600
Au 2i 0.361 0.605 0.372
Br 2i 0.110 0.470 0.246
Br 2i 0.567 0.027 0.758
Br 2i 0.871 0.142 0.454
Br 2i 0.347 0.325 0.515
Br 2i 0.432 0.183 0.045
Br 2i 0.926 0.315 0.956
Br 2i 0.412 0.437 0.865
Br 2i 0.935 0.069 0.140
Rb has 8 Br at 3.29–3.73 Å; Mg has 6 Br at 2.60–2.82 Å; Au has 2 Br at 2.43–2.46 Å.

The relaxation of S17 on the coarser k-mesh, printed by the script:
step   energy/eV  volume/Å³  force/(eV/Å)  pressure/GPa  cycles
   1  -523.14246    830.441        0.2336         0.542      16
   2  -523.13853    847.153        0.2246         0.172      18
   3  -523.17927    837.107        0.0326         0.003      16

VASP's OSZICAR for S17, on the final 4×3×2 k-mesh:
       N       E                     dE             d eps       ncg     rms          rms(c)
DAV:   1    -0.523299099707E+03   -0.52330E+03   -0.60967E+00  6360   0.242E+01    0.278E+01
DAV:   2    -0.523310138343E+03   -0.11039E-01   -0.15440E+00  6952   0.520E+00    0.236E+01
DAV:   3    -0.523237599482E+03    0.72539E-01   -0.83960E-01  7944   0.913E+00    0.379E+01
DAV:   4    -0.523197380349E+03    0.40219E-01   -0.49466E-01  7192   0.537E+00    0.645E+00
DAV:   5    -0.523203996347E+03   -0.66160E-02   -0.16179E-01  8296   0.142E+00    0.657E+00
DAV:   6    -0.523201352807E+03    0.26435E-02   -0.15193E-02  8152   0.909E-01    0.281E+00
DAV:   7    -0.523198699550E+03    0.26533E-02   -0.11953E-02  8104   0.568E-01    0.511E+00
DAV:   8    -0.523198325667E+03    0.37388E-03   -0.55061E-03  7840   0.358E-01    0.800E+00
DAV:   9    -0.523197273759E+03    0.10519E-02   -0.21350E-03  6928   0.357E-01    0.580E+00
DAV:  10    -0.523196588662E+03    0.68510E-03   -0.77153E-03  7968   0.403E-01    0.246E-01
DAV:  11    -0.523196636326E+03   -0.47664E-04   -0.85992E-04  7400   0.165E-01    0.226E-01
DAV:  12    -0.523196640050E+03   -0.37234E-05   -0.14562E-04  6712   0.808E-02    0.127E-01
DAV:  13    -0.523196644506E+03   -0.44562E-05   -0.88007E-05  5256   0.477E-02    0.405E-01
DAV:  14    -0.523196639762E+03    0.47440E-05   -0.22754E-05  3920   0.618E-02
   1 F= -.52319664E+03 E0= -.52319664E+03  d E =-.122721E-58

S18, as DFT relaxed it:
P1; a 6.827, b 14.153, c 18.312, α 72.8, β 89.8, γ 89.9
Rb 0.115 0.562 0.753
Rb 0.610 0.678 0.033
Rb 0.909 0.457 0.255
Rb 0.275 0.319 0.001
Rb 0.074 0.073 0.233
Rb 0.645 0.198 0.522
Rb 0.808 0.934 0.767
Rb 0.306 0.804 0.494
Mg 0.724 0.497 0.559
Mg 0.228 0.753 0.201
Mg 0.205 0.510 0.454
Mg 0.700 0.243 0.807
Mg 0.727 0.997 0.058
Mg 0.224 0.256 0.703
Mg 0.209 0.003 0.954
Mg 0.705 0.752 0.309
Au 0.719 0.265 0.112
Au 0.807 0.733 0.640
Au 0.629 0.468 0.898
Au 0.291 0.242 0.385
Au 0.169 0.094 0.518
Au 0.551 0.258 0.260
Au 0.744 0.910 0.499
Au 0.133 0.775 0.872
Br 0.563 0.605 0.645
Br 0.105 0.655 0.115
Br 0.359 0.419 0.360
Br 0.876 0.351 0.884
Br 0.352 0.565 0.918
Br 0.847 0.679 0.862
Br 0.843 0.431 0.072
Br 0.255 0.317 0.186
Br 0.890 0.362 0.682
Br 0.401 0.890 0.078
Br 0.042 0.647 0.331
Br 0.531 0.122 0.937
Br 0.885 0.901 0.972
Br 0.383 0.352 0.787
Br 0.044 0.105 0.037
Br 0.556 0.648 0.228
Br 0.583 0.097 0.149
Br 0.050 0.131 0.631
Br 0.381 0.897 0.873
Br 0.880 0.869 0.390
Br 0.297 0.057 0.404
Br 0.831 0.200 0.343
Br 0.566 0.956 0.599
Br 0.092 0.829 0.654
Br 0.899 0.869 0.188
Br 0.394 0.384 0.574
Br 0.032 0.133 0.823
Br 0.540 0.621 0.439
Br 0.888 0.406 0.467
Br 0.390 0.859 0.290
Br 0.048 0.598 0.546
Br 0.536 0.146 0.721
Rb has 6 to 9 Br at 3.27–3.91 Å; Mg has 6 Br at 2.54–2.83 Å; Au has 2 Br at 2.41–2.54 Å.

The relaxation of S18 on the coarser k-mesh, printed by the script:
step    energy/eV  volume/Å³  force/(eV/Å)  pressure/GPa  cycles
   1  -1046.29288   1677.819        0.4166         0.532      13
   2  -1046.28297   1711.588        0.3971         0.161      20
   3  -1046.36649   1688.787        0.0781         0.036      29
   4  -1046.36955   1691.625          0.04        -0.018      26
   5  -1046.37096   1690.639        0.0135         0.025      23

VASP's OSZICAR for S18, on the final 4×2×2 k-mesh:
       N       E                     dE             d eps       ncg     rms          rms(c)
DAV:   1    -0.104650374077E+04   -0.10465E+04   -0.10580E+01 10560   0.212E+01    0.185E+01
DAV:   2    -0.104655246688E+04   -0.48726E-01   -0.24803E+00 11796   0.511E+00    0.169E+01
DAV:   3    -0.104644641182E+04    0.10606E+00   -0.32627E-01 14280   0.290E+00    0.933E+00
DAV:   4    -0.104640892940E+04    0.37482E-01   -0.24867E-01 13536   0.182E+00    0.308E+00
DAV:   5    -0.104641304018E+04   -0.41108E-02   -0.91047E-02 12204   0.891E-01    0.198E+00
DAV:   6    -0.104640623487E+04    0.68053E-02   -0.17123E-02 13116   0.595E-01    0.583E-01
DAV:   7    -0.104640450240E+04    0.17325E-02   -0.49767E-03 13716   0.308E-01    0.496E-01
DAV:   8    -0.104640467632E+04   -0.17392E-03   -0.31828E-03 13860   0.199E-01    0.507E-01
DAV:   9    -0.104640434309E+04    0.33323E-03   -0.69774E-04 11496   0.137E-01    0.134E-01
DAV:  10    -0.104640443816E+04   -0.95073E-04   -0.60068E-04 13356   0.746E-02    0.239E-01
DAV:  11    -0.104640442537E+04    0.12795E-04   -0.48905E-05  7584   0.543E-02
   1 F= -.10464044E+04 E0= -.10464044E+04  d E =-.638586E-98

S19, as DFT relaxed it:
P1; a 9.852, b 13.073, c 13.479, α 90.3, β 90.1, γ 105.2
Rb 0.623 0.303 0.055
Rb 0.422 0.718 0.301
Rb 0.942 0.706 0.385
Rb 0.057 0.305 0.194
Rb 0.615 0.298 0.570
Rb 0.429 0.706 0.790
Rb 0.920 0.705 0.897
Rb 0.061 0.306 0.694
Mg 0.705 0.069 0.355
Mg 0.321 0.967 0.106
Mg 0.813 0.961 0.094
Mg 0.203 0.054 0.348
Mg 0.704 0.065 0.854
Mg 0.314 0.963 0.609
Mg 0.809 0.955 0.595
Mg 0.201 0.051 0.847
Au 0.113 0.639 0.099
Au 0.262 0.503 0.507
Au 0.403 0.375 0.395
Au 0.612 0.621 0.131
Au 0.110 0.640 0.597
Au 0.260 0.502 0.001
Au 0.403 0.376 0.886
Au 0.659 0.625 0.539
Br 0.721 0.256 0.297
Br 0.324 0.771 0.042
Br 0.816 0.768 0.158
Br 0.189 0.237 0.424
Br 0.621 0.519 0.385
Br 0.403 0.473 0.144
Br 0.131 0.521 0.357
Br 0.899 0.510 0.146
Br 0.441 0.057 0.445
Br 0.576 0.967 0.191
Br 0.075 0.955 0.012
Br 0.942 0.044 0.263
Br 0.688 0.875 0.431
Br 0.325 0.150 0.188
Br 0.840 0.144 0.019
Br 0.195 0.873 0.265
Br 0.725 0.254 0.799
Br 0.322 0.772 0.541
Br 0.761 0.757 0.668
Br 0.191 0.237 0.922
Br 0.615 0.521 0.881
Br 0.399 0.474 0.650
Br 0.118 0.524 0.858
Br 0.897 0.511 0.643
Br 0.443 0.058 0.943
Br 0.571 0.969 0.691
Br 0.070 0.949 0.512
Br 0.938 0.038 0.762
Br 0.683 0.874 0.934
Br 0.317 0.146 0.688
Br 0.838 0.142 0.521
Br 0.190 0.867 0.768
Rb has 6 to 9 Br at 3.29–4.07 Å; Mg has 6 Br at 2.53–2.84 Å; Au has 2 Br at 2.41–2.48 Å.

The relaxation of S19 on the coarser k-mesh, printed by the script:
step    energy/eV  volume/Å³  force/(eV/Å)  pressure/GPa  cycles
   1  -1046.38293   1661.967        0.2636         0.547      12
   2   -1046.3781   1695.419         0.263         0.184      33
   3  -1046.45308   1675.956        0.0502          0.24      21
   4  -1046.41298   1703.053        0.0858        -0.411      18
   5  -1046.44939   1686.213        0.0234        -0.085      29
   6  -1046.45224   1683.296        0.0208         -0.08      29
   7  -1046.40786   1645.796        0.0679         0.479      21
   8  -1046.45533   1675.241        0.0076         0.025      19

VASP's OSZICAR for S19, on the final 3×2×2 k-mesh:
       N       E                     dE             d eps       ncg     rms          rms(c)
DAV:   1    -0.104654957721E+04   -0.10465E+04   -0.10876E+01  6765   0.184E+01    0.189E+01
DAV:   2    -0.104659540274E+04   -0.45826E-01   -0.18751E+00  7905   0.461E+00    0.153E+01
DAV:   3    -0.104649192181E+04    0.10348E+00   -0.41824E-01  9000   0.355E+00    0.440E+00
DAV:   4    -0.104650869261E+04   -0.16771E-01   -0.23901E-01  7830   0.133E+00    0.129E+00
DAV:   5    -0.104650348280E+04    0.52098E-02   -0.51725E-02  9315   0.925E-01    0.268E+00
DAV:   6    -0.104650417868E+04   -0.69588E-03   -0.94511E-03  9360   0.616E-01    0.136E+00
DAV:   7    -0.104650288065E+04    0.12980E-02   -0.43244E-03  8970   0.362E-01    0.123E+00
DAV:   8    -0.104650226826E+04    0.61240E-03   -0.18362E-03  8565   0.323E-01    0.904E-01
DAV:   9    -0.104650218929E+04    0.78965E-04   -0.12108E-03  9375   0.154E-01    0.380E-01
DAV:  10    -0.104650218620E+04    0.30867E-05   -0.95980E-05  6045   0.707E-02
   1 F= -.10465022E+04 E0= -.10465022E+04  d E =-.294196E-26

S24, as DFT relaxed it:
P1; a 6.826, b 9.731, c 13.002, α 76.3, β 86.0, γ 89.3
Rb 0.282 0.677 0.302
Rb 0.935 0.788 0.710
Rb 0.680 0.340 0.710
Rb 0.114 0.179 0.293
Mg 0.721 0.546 0.051
Mg 0.235 0.933 0.955
Mg 0.253 0.436 0.942
Mg 0.747 0.053 0.044
Au 0.341 0.122 0.629
Au 0.600 0.383 0.375
Au 0.665 0.074 0.401
Au 0.554 0.768 0.498
Br 0.854 0.512 0.247
Br 0.408 0.914 0.766
Br 0.156 0.450 0.756
Br 0.548 0.033 0.236
Br 0.241 0.888 0.487
Br 0.839 0.619 0.510
Br 0.836 0.119 0.547
Br 0.298 0.339 0.493
Br 0.553 0.807 0.054
Br 0.063 0.672 0.968
Br 0.427 0.172 0.952
Br 0.913 0.304 0.044
Br 0.590 0.565 0.867
Br 0.046 0.929 0.140
Br 0.389 0.428 0.134
Br 0.929 0.052 0.861
Rb has 8 or 9 Br at 3.30–3.98 Å; Mg has 6 Br at 2.52–2.79 Å; Au has 2 Br at 2.40–2.46 Å.

The relaxation of S24 on the coarser k-mesh, printed by the script:
step   energy/eV  volume/Å³  force/(eV/Å)  pressure/GPa  cycles
   1  -523.10473    829.089        0.2495         0.533      11
   2  -523.10345     845.78        0.2413         0.059      32
   3  -523.14028    837.093        0.0336        -0.003      29

VASP's OSZICAR for S24, on the final 4×3×2 k-mesh:
       N       E                     dE             d eps       ncg     rms          rms(c)
DAV:   1    -0.523187177575E+03   -0.52319E+03   -0.60279E+00  5912   0.201E+01    0.269E+01
DAV:   2    -0.523215347056E+03   -0.28169E-01   -0.11295E+00  7376   0.537E+00    0.232E+01
DAV:   3    -0.523198282973E+03    0.17064E-01   -0.72919E-01  7448   0.668E+00    0.429E+01
DAV:   4    -0.523149348988E+03    0.48934E-01   -0.39576E-01  6504   0.384E+00    0.899E+00
DAV:   5    -0.523160398513E+03   -0.11050E-01   -0.17753E-01  8448   0.133E+00    0.786E+00
DAV:   6    -0.523159289103E+03    0.11094E-02   -0.14267E-02  8112   0.806E-01    0.395E+00
DAV:   7    -0.523158805229E+03    0.48387E-03   -0.65086E-03  8392   0.323E-01    0.102E+00
DAV:   8    -0.523158496219E+03    0.30901E-03   -0.23447E-03  7120   0.225E-01    0.467E+00
DAV:   9    -0.523158050107E+03    0.44611E-03   -0.98405E-04  7488   0.212E-01    0.385E+00
DAV:  10    -0.523157756737E+03    0.29337E-03   -0.89048E-04  8240   0.113E-01    0.172E+00
DAV:  11    -0.523157730765E+03    0.25972E-04   -0.19884E-04  4400   0.424E-02    0.120E+00
DAV:  12    -0.523157716151E+03    0.14614E-04   -0.48812E-04  7320   0.554E-02    0.354E-01
DAV:  13    -0.523157717240E+03   -0.10886E-05   -0.50050E-05  3592   0.486E-02
   1 F= -.52315772E+03 E0= -.52315772E+03  d E =-.165075E-31

S25, as DFT relaxed it:
P1; a 6.789, b 9.708, c 12.832, α 83.7, β 83.1, γ 89.9
Rb 0.394 0.056 0.711
Rb 0.704 0.925 0.286
Rb 0.895 0.415 0.305
Rb 0.619 0.583 0.696
Mg 0.921 0.831 0.934
Mg 0.396 0.170 0.041
Mg 0.374 0.672 0.041
Mg 0.902 0.333 0.947
Au 0.329 0.210 0.367
Au 0.124 0.979 0.512
Au 0.962 0.271 0.629
Au 0.219 0.652 0.358
Br 0.837 0.899 0.750
Br 0.214 0.074 0.236
Br 0.500 0.608 0.230
Br 0.087 0.418 0.749
Br 0.904 0.681 0.463
Br 0.416 0.836 0.522
Br 0.834 0.131 0.505
Br 0.433 0.359 0.490
Br 0.092 0.092 0.946
Br 0.565 0.918 0.030
Br 0.201 0.410 0.051
Br 0.730 0.584 0.955
Br 0.034 0.759 0.123
Br 0.597 0.261 0.859
Br 0.265 0.734 0.856
Br 0.697 0.246 0.131
Rb has 7 or 9 Br at 3.30–3.91 Å; Mg has 6 Br at 2.52–2.81 Å; Au has 2 Br at 2.42–2.46 Å.

The relaxation of S25 on the coarser k-mesh, printed by the script:
step   energy/eV  volume/Å³  force/(eV/Å)  pressure/GPa  cycles
   1  -523.09579    828.044        0.2641         0.521      15
   2   -523.0924    844.709        0.2626         0.142      30
   3  -523.12552    834.557        0.0206         0.008      21

VASP's OSZICAR for S25, on the final 4×3×2 k-mesh:
       N       E                     dE             d eps       ncg     rms          rms(c)
DAV:   1    -0.523173996398E+03   -0.52317E+03   -0.58738E+00  6008   0.212E+01    0.271E+01
DAV:   2    -0.523201739220E+03   -0.27743E-01   -0.11354E+00  7376   0.532E+00    0.231E+01
DAV:   3    -0.523181899485E+03    0.19840E-01   -0.68391E-01  7808   0.706E+00    0.408E+01
DAV:   4    -0.523137570663E+03    0.44329E-01   -0.38821E-01  6744   0.436E+00    0.788E+00
DAV:   5    -0.523147443434E+03   -0.98728E-02   -0.16964E-01  8448   0.137E+00    0.792E+00
DAV:   6    -0.523146143473E+03    0.13000E-02   -0.12750E-02  7952   0.772E-01    0.419E+00
DAV:   7    -0.523145736247E+03    0.40723E-03   -0.63739E-03  8360   0.329E-01    0.600E-01
DAV:   8    -0.523145465366E+03    0.27088E-03   -0.12959E-03  7352   0.184E-01    0.271E+00
DAV:   9    -0.523145170561E+03    0.29481E-03   -0.74635E-04  6904   0.188E-01    0.358E+00
DAV:  10    -0.523144923203E+03    0.24736E-03   -0.42606E-04  8000   0.118E-01    0.220E+00
DAV:  11    -0.523144813222E+03    0.10998E-03   -0.75136E-04  7608   0.884E-02    0.321E-01
DAV:  12    -0.523144820269E+03   -0.70475E-05   -0.69083E-05  4048   0.496E-02
   1 F= -.52314482E+03 E0= -.52314482E+03  d E =-.228370E-14

RbAuBr3, as DFT relaxed it:
C2/m; a 12.746, b 7.333, c 8.046, α 90.0, β 120.2, γ 90.0
Rb 4i 0.734 0.000 0.232
Au 2a 0.000 0.000 0.000
Au 2d 0.000 0.500 0.500
Br 8j 0.532 0.262 0.810
Br 4i 0.779 0.500 0.349
Rb has 9 Br at 3.46–3.76 Å; Au has 2 or 4 Br at 2.44–2.49 Å.

The relaxation of RbAuBr3 on the coarser k-mesh, printed by the script:
step   energy/eV  volume/Å³  force/(eV/Å)  pressure/GPa  cycles
   1  -218.59994    338.903          0.12        -0.787      10
   2  -218.61955    332.163        0.1219        -0.498      17
   3   -218.6334    324.928        0.0095         0.026      17

VASP's OSZICAR for RbAuBr3, on the final 4×4×4 k-mesh:
       N       E                     dE             d eps       ncg     rms          rms(c)
DAV:   1    -0.218722719120E+03   -0.21872E+03   -0.28410E+00  4872   0.248E+01    0.190E+01
DAV:   2    -0.218625931663E+03    0.96787E-01   -0.36372E-01  5520   0.130E+01    0.121E+01
DAV:   3    -0.218634710252E+03   -0.87786E-02   -0.15415E-01  5024   0.223E+00    0.109E+00
DAV:   4    -0.218634208598E+03    0.50165E-03   -0.14293E-02  5848   0.144E+00    0.775E-01
DAV:   5    -0.218634649549E+03   -0.44095E-03   -0.40001E-03  5600   0.579E-01    0.667E-01
DAV:   6    -0.218634635445E+03    0.14105E-04   -0.60514E-04  5848   0.213E-01    0.105E-01
DAV:   7    -0.218634624477E+03    0.10967E-04   -0.20460E-04  5848   0.201E-01    0.144E-01
DAV:   8    -0.218634630777E+03   -0.62997E-05   -0.50589E-05  4632   0.883E-02    0.122E-01
DAV:   9    -0.218634629840E+03    0.93670E-06   -0.42593E-06  2544   0.535E-02
   1 F= -.21863463E+03 E0= -.21863463E+03  d E =-.769894E-13

MgBr2, as DFT relaxed it:
P-3m1; a 3.825, b 3.825, c 6.273, α 90.0, β 90.0, γ 120.0
Mg 1a 0.000 0.000 0.000
Br 2d 0.333 0.667 0.239
Mg has 6 Br at 2.67 Å.

The relaxation of MgBr2 on the coarser k-mesh, printed by the script:
step  energy/eV  volume/Å³  force/(eV/Å)  pressure/GPa  cycles
   1  -35.29118     83.759        0.0008        -0.662       9
   2  -35.29744      82.09        0.0075        -0.438       7
   3  -35.29924     77.807        0.0164         0.276       9
   4  -35.30176     79.782        0.0007        -0.032       9
   5  -35.30188     79.479        0.0012         0.013       7

VASP's OSZICAR for MgBr2, on the final 7×7×4 k-mesh:
       N       E                     dE             d eps       ncg     rms          rms(c)
DAV:   1    -0.353129995439E+02   -0.35313E+02   -0.69893E-01  1824   0.260E+00    0.374E-01
DAV:   2    -0.353052838221E+02    0.77157E-02   -0.25569E-02  2496   0.482E-01    0.185E-01
DAV:   3    -0.353037919182E+02    0.14919E-02   -0.96862E-03  2192   0.238E-01    0.730E-02
DAV:   4    -0.353038008765E+02   -0.89583E-05   -0.43559E-04  2336   0.749E-02    0.227E-02
DAV:   5    -0.353037928579E+02    0.80186E-05   -0.75857E-05  2400   0.282E-02    0.502E-03
DAV:   6    -0.353037932843E+02   -0.42644E-06   -0.30646E-06  2224   0.547E-03
   1 F= -.35303793E+02 E0= -.35303793E+02  d E =-.729099E-13
